# A shear to the peak of the stress for S2: KLuBr4

Its self-consistent runs. A gap that is reported also takes in k-points off these meshes
| Program | Functional | Cutoff (eV) | Cell | Å³/atom | k-points | Energy (eV) | Band edges on its mesh (eV) | Pressure (GPa) | Largest force (eV/Å) |
| --- | --- | --- | --- | --- | --- | --- | --- | --- | --- |
| Our DFT code | r2scan+rvv10 | 500 | K4Lu4Br16 | 33.691 | 13 | −109843.32410 | 2.3472 7.0580 | −0.075 | 0.0017 |
| Our DFT code | r2scan+rvv10 | 500 | K4Lu4Br16 | 34.028 | 13 | −109843.31272 | 2.2319 6.9872 | −0.208 | 0.0007 |
| Our DFT code | r2scan+rvv10 | 500 | K4Lu4Br16 | 34.028 | 13 | −109843.31236 | 2.2628 6.9782 | −0.235 | 0.0009 |
| Our DFT code | r2scan+rvv10 | 500 | K4Lu4Br16 | 34.028 | 13 | −109843.31663 | 2.2402 6.9722 | −0.187 | 0.0009 |
| Our DFT code | r2scan+rvv10 | 500 | K4Lu4Br16 | 33.691 | 13 | −109843.32227 | 2.3459 7.0509 | −0.073 | 0.0010 |
| Our DFT code | r2scan+rvv10 | 500 | K4Lu4Br16 | 33.691 | 13 | −109843.32361 | 2.3518 7.0554 | −0.082 | 0.0018 |
| Our DFT code | r2scan+rvv10 | 500 | K4Lu4Br16 | 33.494 | 13 | −109843.32545 | 2.4130 7.1015 | 0.005 | 0.0010 |
| Our DFT code | r2scan+rvv10 | 500 | K4Lu4Br16 | 33.507 | 13 | −109843.32546 | 2.4085 7.0982 | 0.004 | 0.0023 |
| Our DFT code | r2scan+rvv10 | 500 | K4Lu4Br16 | 32.958 | 13 | −109843.27577 | 2.6098 7.2224 | 0.266 | 0.0004 |
| Our DFT code | r2scan+rvv10 | 500 | K4Lu4Br16 | 35.059 | 13 | −109843.22905 | 1.9565 6.7315 | −0.493 | 0.0011 |
| Our DFT code | r2scan+rvv10 | 500 | K4Lu4Br16 | 33.682 | 13 | −109843.29053 | 2.3664 7.0554 | −0.048 | 0.0018 |
| Our DFT code | r2scan+rvv10 | 500 | K4Lu4Br16 | 33.538 | 13 | −109843.29086 | 2.4123 7.0897 | 0.009 | 0.0015 |
| Our DFT code | r2scan+rvv10 | 500 | K4Lu4Br16 | 33.562 | 13 | −109843.29089 | 2.4046 7.0839 | −0.000 | 0.0008 |
| Our DFT code | r2scan+rvv10 | 500 | K4Lu4Br16 | 33.635 | 13 | −109843.18841 | 2.4177 7.0447 | 0.023 | 0.0015 |
| Our DFT code | r2scan+rvv10 | 500 | K4Lu4Br16 | 33.715 | 13 | −109843.18966 | 2.3853 7.0209 | 0.009 | 0.0014 |
| Our DFT code | r2scan+rvv10 | 500 | K4Lu4Br16 | 33.745 | 13 | −109843.18977 | 2.3751 7.0135 | −0.001 | 0.0010 |
| Our DFT code | r2scan+rvv10 | 500 | K4Lu4Br16 | 33.925 | 13 | −109843.05163 | 2.3516 6.9297 | 0.002 | 0.0009 |
| Our DFT code | r2scan+rvv10 | 500 | K4Lu4Br16 | 33.958 | 13 | −109843.05269 | 2.3338 6.9195 | 0.006 | 0.0002 |
| Our DFT code | r2scan+rvv10 | 500 | K4Lu4Br16 | 33.982 | 13 | −109843.05288 | 2.3243 6.9135 | 0.000 | 0.0017 |
| Our DFT code | r2scan+rvv10 | 500 | K4Lu4Br16 | 34.214 | 13 | −109842.90692 | 2.3037 6.8050 | −0.015 | 0.0009 |
| Our DFT code | r2scan+rvv10 | 500 | K4Lu4Br16 | 34.175 | 13 | −109842.90724 | 2.3136 6.8151 | −0.003 | 0.0023 |
| Our DFT code | r2scan+rvv10 | 500 | K4Lu4Br16 | 34.366 | 13 | −109842.76165 | 2.3192 6.7094 | −0.029 | 0.0019 |
| Our DFT code | r2scan+rvv10 | 500 | K4Lu4Br16 | 34.261 | 13 | −109842.76200 | 2.3505 6.7341 | −0.009 | 0.0019 |
| Our DFT code | r2scan+rvv10 | 500 | K4Lu4Br16 | 34.188 | 13 | −109842.76176 | 2.3731 6.7498 | 0.002 | 0.0018 |
| Our DFT code | r2scan+rvv10 | 500 | K4Lu4Br16 | 34.199 | 13 | −109842.61735 | 2.4214 6.6853 | 0.013 | 0.0011 |
| Our DFT code | r2scan+rvv10 | 500 | K4Lu4Br16 | 34.130 | 13 | −109842.61823 | 2.4483 6.6936 | 0.005 | 0.0013 |
| Our DFT code | r2scan+rvv10 | 500 | K4Lu4Br16 | 33.826 | 13 | −109842.61662 | 2.5605 6.7532 | 0.018 | 0.0010 |
| Our DFT code | r2scan+rvv10 | 500 | K4Lu4Br16 | 33.967 | 13 | −109842.61837 | 2.5142 6.7193 | 0.001 | 0.0008 |
| Our DFT code | r2scan+rvv10 | 500 | K4Lu4Br16 | 33.971 | 13 | −109842.61822 | 2.5150 6.7192 | −0.002 | 0.0019 |
| Our DFT code | r2scan+rvv10 | 500 | K4Lu4Br16 | 33.960 | 13 | −109842.61785 | 2.5209 6.7233 | 0.001 | 0.0019 |
